# The insertion of one atom for S9: VCo5F20

Its self-consistent runs, the preliminary ones and those for corrections included. Energies and band edges depend on the cutoff and k-points, and different programs and functionals share no zero
| Program | Functional | Cutoff (eV) | Cell | Å³/atom | k-points | Energy (eV) | Pressure (GPa) | Largest force (eV/Å) |
| --- | --- | --- | --- | --- | --- | --- | --- | --- |
| VASP | r2scan+rvv10 (spin) | 600 | Co5V1F21 | 13.964 | 10 | −203.21041 | −11.065 | 2.4908 |
| VASP | r2scan+rvv10 (spin) | 600 | Co5V1F21 | 13.964 | 10 | −203.21041 | −11.061 | 2.4911 |
| VASP | r2scan+rvv10 (spin) | 600 | Co5V1F21 | 12.182 | 10 | −205.06420 | 0.004 | 0.0268 |
| VASP | r2scan+rvv10 (spin) | 600 | Co5V1F21 | 13.966 | 10 | −203.12582 | −11.311 | 2.6829 |
| VASP | r2scan+rvv10 (spin) | 600 | Co5V1F21 | 13.966 | 10 | −203.12582 | −11.315 | 2.6821 |
| VASP | r2scan+rvv10 (spin) | 600 | Co5V1F21 | 12.220 | 10 | −205.06304 | −0.053 | 0.0374 |
| VASP | r2scan+rvv10 (spin) | 600 | Co5V1F21 | 12.227 | 10 | −205.06310 | 0.007 | 0.0235 |
| VASP | r2scan+rvv10 (spin) | 600 | Co5V1F21 | 12.241 | 10 | −205.06335 | −0.041 | 0.0085 |
| VASP | r2scan+rvv10 (spin) | 600 | Co5V1F21 | 12.230 | 10 | −205.06285 | −0.012 | 0.0362 |
| VASP | r2scan+rvv10 (spin) | 600 | Co5V1F21 | 12.222 | 10 | −205.06321 | 0.047 | 0.0104 |
| VASP | r2scan+rvv10 (spin) | 600 | Co5V1F21 | 12.222 | 26 | −205.06260 | −0.059 | 0.0154 |
| VASP | r2scan+rvv10 (spin) | 600 | Co5V1F20 | 11.613 | 10 | −201.74533 | 0.016 | 0.0096 |
| VASP | r2scan+rvv10 (spin) | 600 | Co5V1F20 | 11.613 | 26 | −201.74564 | −0.058 | 0.0113 |
| VASP | r2scan+rvv10 (spin) | 600 | Co5V1F20 | 11.639 | 10 | −201.72894 | −0.001 | 0.0319 |
| VASP | r2scan+rvv10 (spin) | 600 | Co5V1F20 | 11.639 | 26 | −201.72832 | −0.084 | 0.0327 |
| VASP | r2scan+rvv10 (spin) | 600 | Co5V1F21 | 12.222 | 26 | −205.06262 | −0.038 | 0.0199 |
